# HSE06 under pressure for S1: Ba5Mg4Br18

Its self-consistent runs, the preliminary ones and those for corrections included. Energies and band edges depend on the cutoff and k-points, and different programs and functionals share no zero. A gap that is reported also takes in k-points off these meshes
| Program | Functional | Cutoff (eV) | Cell | Å³/atom | k-points | Energy (eV) | Band edges on its mesh (eV) | Pressure (GPa) | Largest force (eV/Å) |
| --- | --- | --- | --- | --- | --- | --- | --- | --- | --- |
| Our DFT code | r2scan+rvv10 | 500 | Ba5Mg4Br18 | 31.779 | 26 | −87819.69542 | 3.1326 7.9144 | −0.029 | 0.0006 |
| Our DFT code | r2scan+rvv10 | 500 | Ba5Mg4Br18 | 32.099 | 26 | −87819.68527 | 2.9710 7.7840 | −0.242 | 0.0018 |
| Our DFT code | r2scan+rvv10 | 500 | Ba5Mg4Br18 | 32.099 | 26 | −87819.68640 | 3.0325 7.7876 | −0.229 | 0.0005 |
| Our DFT code | r2scan+rvv10 | 500 | Ba5Mg4Br18 | 32.099 | 26 | −87819.68410 | 3.0459 7.7900 | −0.267 | 0.0010 |
| Our DFT code | r2scan+rvv10 | 500 | Ba5Mg4Br18 | 31.779 | 26 | −87819.69090 | 3.1404 7.9111 | −0.084 | 0.0008 |
| Our DFT code | r2scan+rvv10 | 500 | Ba5Mg4Br18 | 31.779 | 26 | −87819.68887 | 3.1360 7.9141 | −0.026 | 0.0012 |
| Our DFT code | r2scan+rvv10 | 500 | Ba5Mg4Br18 | 31.779 | 26 | −87819.68876 | 3.1338 7.9133 | −0.027 | 0.0007 |
| Our DFT code | r2scan+rvv10 | 500 | Ba5Mg4Br18 | 31.150 | 26 | −87819.67744 | 3.3765 8.1704 | 0.400 | 0.0011 |
| Our DFT code | r2scan+rvv10 | 500 | Ba5Mg4Br18 | 32.421 | 26 | −87819.66970 | 2.9000 7.6627 | −0.419 | 0.0023 |
| Our DFT code | r2scan+rvv10 | 500 | Ba5Mg4Br18 | 31.150 | 26 | −87819.67751 | 3.3749 8.1702 | 0.397 | 0.0012 |
| Our DFT code | r2scan+rvv10 | 500 | Ba5Mg4Br18 | 32.421 | 26 | −87819.66963 | 2.9015 7.6627 | −0.417 | 0.0024 |
| Our DFT code | hse06 | 500 | Ba5Mg4Br18 | 31.779 | 3 | −87653.04627 | 2.6884 7.9889 |  |  |
| Our DFT code | r2scan+rvv10 | 500 | Ba5Mg4Br18 | 31.150 | 10 | −87819.67736 | 3.3749 8.1702 |  |  |
| Our DFT code | r2scan+rvv10 | 500 | Ba5Mg4Br18 | 31.779 | 10 | −87819.69528 | 3.1327 7.9144 |  |  |
| Our DFT code | r2scan+rvv10 | 500 | Ba5Mg4Br18 | 32.421 | 7 | −87819.66917 | 2.9016 7.6627 |  |  |
| Our DFT code | hse06 | 500 | Ba5Mg4Br18 | 31.150 | 3 | −87652.91477 | 2.9349 8.2346 |  |  |
| Our DFT code | hse06 | 500 | Ba5Mg4Br18 | 31.779 | 3 | −87653.04375 | 2.6921 7.9815 |  |  |
| Our DFT code | hse06 | 500 | Ba5Mg4Br18 | 32.421 | 3 | −87653.12905 | 2.4605 7.7330 |  |  |
